# Local structure and the atoms' vibrations: Zr5Po4F12, polymorph S8

The nominal charges in Zr5Po4F12 are Zr +4, Po -2 and F -1.

Local structure and the atoms' vibrations of polymorph S8: near contacts, from PET-MAD's harmonic phonons
| Pair | Contacts in the primitive cell | Mean length (Å) | Static variance (Å²) | Thermal σ² at 20 K (Å²) | At 300 K | Range of lengths (Å) | Range of σ² at 300 K |
| --- | --- | --- | --- | --- | --- | --- | --- |
| F–F | 70 | 2.624 | 0.0167 | 0.0058 | 0.0119 | 2.322 to 2.845 | 0.0048 to 0.0192 |
| Zr–F | 48 | 2.121 | 0.0053 | 0.0028 | 0.0046 | 1.983 to 2.414 | 0.0025 to 0.0119 |
| Po–F | 34 | 3.401 | 0.0374 | 0.0047 | 0.0158 | 3.134 to 3.722 | 0.0082 to 0.0263 |
| Zr–Po from 2.92 Å | 26 | 3.082 | 0.0079 | 0.0020 | 0.0081 | 2.924 to 3.249 | 0.0046 to 0.0140 |
| Zr–Po from 3.62 Å | 2 | 3.649 | 0.0010 | 0.0044 | 0.0379 | 3.618 to 3.681 | 0.0344 to 0.0415 |
| Po–Po from 3.55 Å | 1 | 3.550 | 0.0000 | 0.0024 | 0.0164 | 3.550 to 3.550 | 0.0164 to 0.0164 |
| Po–Po from 3.77 Å | 18 | 3.957 | 0.0317 | 0.0022 | 0.0136 | 3.771 to 4.441 | 0.0081 to 0.0192 |

The atoms' vibrations in S8, where β is the reduced partition function ratio for a nominal isotope one unit heavier than the element's mean mass
| Element | Kinetic energy at 300 K (meV) | Mean force constant (N/m) | 1000 ln β per mass unit at 300 K | At 600 K |
| --- | --- | --- | --- | --- |
| F | 46.74 | 128 | 15.41 | 4.04 |
| Zr | 42.61 | 290 | 1.61 | 0.42 |
| Po | 39.36 | 98 | not calculated | not calculated |

Limits and warnings
The motion is harmonic, so the peaks are symmetric. These values have no error bar of their own.
For these phonons DFT's structure of S8 was relaxed afresh in PET-MAD, which changed it by 1.4% in volume and up to 0.35 Å in an atom's place. The phonons are those of the result, which can differ from the search's structure too.
No separate long-range electric term is added to the phonons, so the splitting of longitudinal from transverse optical modes is missing at Γ and rough near it.
The F–F shell has no clear end, as the next distance after 2.845 Å is 2.959 Å.
A shell ends at the widest gap in its distances that begins within 1.35 times the shortest. For loose contacts a small change of structure can move that end far, so their counts and means can't be compared between polymorphs. The F–F contacts stop at 2.845 Å, and the next is at 2.959 Å. The Po–F contacts stop at 3.722 Å, and the next is at 3.897 Å.
No neutron scattering length is tabulated for Po in pymatgen, so no G(r) is given for neutrons.

Potential
The potential here is PET-MAD (pet-mad-s v1.6.0), an open one that learned r²SCAN and covers these elements. It has no spin–orbit coupling, and no bar covers that. Po is given a mass of 208.98, and the heat and damage of radioactive decay are left out.

Wall time and hardware
The phonons and the pair distributions, in PET-MAD, for S8 (42 atoms in the cell): 241 s on 60 CPU cores, of which the potential used 20.
